# Ordering by a cluster expansion and Monte Carlo: Sc2Ti3Si3H30

DFT here is VASP in r²SCAN+rVV10.

## The cells

The lattice of Sc2Ti3Si3H30 (F1), in its primitive cell (Å, degrees and fractional coordinates), with the shared sites' fillings Sc 0.4, Ti 0.6
P1; a 4.477, b 5.476, c 17.197, α 87.6, β 82.9, γ 65.9
Sc/Ti 0.625 0.328 0.544
Sc/Ti 0.893 0.735 0.604
Si 0.254 0.505 0.921
Si 0.688 0.021 0.738
Sc/Ti 0.086 0.516 0.429
Sc/Ti 0.166 0.139 0.659
Sc/Ti 0.357 0.921 0.483
Si 0.568 0.625 0.350
H 0.177 0.473 0.189
H 0.721 0.879 0.814
H 0.278 0.438 0.633
H 0.189 0.832 0.393
H 0.318 0.226 0.753
H 0.740 0.631 0.516
H 0.779 0.437 0.633
H 0.001 0.033 0.227
H 0.822 0.063 0.235
H 0.514 0.837 0.092
H 0.227 0.662 0.991
H 0.925 0.260 0.076
H 0.065 0.817 0.695
H 0.512 0.025 0.571
H 0.839 0.225 0.753
H 0.897 0.185 0.045
H 0.350 0.632 0.850
H 0.939 0.421 0.337
H 0.553 0.818 0.695
H 0.312 0.418 0.157
H 0.234 0.631 0.516
H 0.016 0.025 0.571
H 0.538 0.760 0.274
H 0.934 0.495 0.914
H 0.701 0.832 0.393
H 0.651 0.835 0.113
H 0.973 0.219 0.455
H 0.470 0.219 0.455
H 0.414 0.421 0.337
H 0.506 0.231 0.927

The last line of VASP's OSZICAR on the fine mesh, in eV for the primitive cell
F1-1, 38 atoms: 1 F= -.20764853E+03 E0= -.20764033E+03  d E =-.164032E-01
F1-2, 38 atoms: 1 F= -.20763862E+03 E0= -.20763030E+03  d E =-.166452E-01
O3, 38 atoms: 1 F= -.20761526E+03 E0= -.20760491E+03  d E =-.206958E-01
O4, 38 atoms: 1 F= -.20758173E+03 E0= -.20758103E+03  d E =-.138990E-02
F1-6, 38 atoms: 1 F= -.20757115E+03 E0= -.20757040E+03  d E =-.150829E-02
O6, 38 atoms: 1 F= -.20754626E+03 E0= -.20753720E+03  d E =-.181188E-01
O7, 38 atoms: 1 F= -.20743282E+03 E0= -.20743280E+03  d E =-.495388E-04
F1-SQS, 38 atoms: 1 F= -.20743137E+03 E0= -.20743134E+03  d E =-.627350E-04
F1-8, 38 atoms: 1 F= -.20740764E+03 E0= -.20739638E+03  d E =-.225279E-01
O10, 38 atoms: 1 F= -.20740296E+03 E0= -.20739202E+03  d E =-.218657E-01

Orderings in DFT, in meV per atom from the lowest. Those without an earlier name are named O with their rank
| Ordering | Atoms | Space group | Volume (Å³/atom) | Gap in r²SCAN+rVV10 (eV) | DFT | Predicted with it left out |
| --- | --- | --- | --- | --- | --- | --- |
| F1-1 | 38 | P1 | 9.96 | 0.000 | 0.00 | 0.81 |
| F1-2 | 38 | P1 | 9.96 | 0.000 | 0.26 | 1.07 |
| O3 | 38 | P1 | 9.96 | 0.000 | 0.93 | −0.49 |
| O4 | 38 | P1 | 9.88 | 0.042 | 1.56 | 2.28 |
| F1-6 | 38 | P1 | 9.92 | 0.036 | 1.84 | 2.58 |
| O6 | 38 | P1 | 9.93 | 0.000 | 2.71 | 6.79 |
| O7 | 38 | P1 | 9.87 | 0.120 | 5.46 | 4.59 |
| F1-SQS | 38 | P1 | 9.91 | 0.116 | 5.50 | 4.94 |
| F1-8 | 38 | P1 | 9.86 | 0.000 | 6.42 | 4.90 |
| O10 | 38 | P1 | 9.91 | 0.000 | 6.53 | 4.81 |

## The lowest new orderings as DFT relaxed them

O3: a 4.602, b 5.382, c 17.025, α 87.4, β 82.8, γ 64.8
Ti 0.627 0.330 0.545
Ti 0.893 0.744 0.603
Si 0.259 0.484 0.925
Si 0.702 0.997 0.741
Sc 0.087 0.519 0.428
Sc 0.167 0.141 0.662
Ti 0.361 0.916 0.486
Si 0.553 0.660 0.348
H 0.196 0.456 0.190
H 0.747 0.833 0.814
H 0.279 0.447 0.630
H 0.182 0.865 0.396
H 0.340 0.206 0.761
H 0.736 0.633 0.519
H 0.779 0.447 0.630
H 0.001 0.035 0.228
H 0.824 0.073 0.234
H 0.514 0.849 0.091
H 0.216 0.648 0.996
H 0.924 0.259 0.079
H 0.073 0.794 0.693
H 0.518 0.027 0.571
H 0.841 0.204 0.761
H 0.903 0.176 0.048
H 0.356 0.615 0.854
H 0.916 0.453 0.329
H 0.578 0.795 0.693
H 0.298 0.439 0.152
H 0.239 0.633 0.519
H 0.015 0.027 0.571
H 0.507 0.821 0.274
H 0.952 0.468 0.915
H 0.675 0.865 0.396
H 0.651 0.822 0.114
H 0.975 0.213 0.460
H 0.475 0.213 0.460
H 0.415 0.452 0.329
H 0.514 0.202 0.933
Energy 0.93 meV per atom.

O4: a 4.457, b 5.523, c 16.782, α 88.1, β 82.8, γ 66.3
Ti 0.614 0.360 0.543
Ti 0.881 0.766 0.604
Si 0.246 0.505 0.925
Si 0.692 0.012 0.745
Ti 0.092 0.513 0.429
Sc 0.152 0.170 0.663
Sc 0.355 0.938 0.479
Si 0.593 0.588 0.347
H 0.196 0.471 0.190
H 0.730 0.856 0.819
H 0.266 0.474 0.632
H 0.206 0.805 0.384
H 0.325 0.215 0.766
H 0.745 0.643 0.516
H 0.762 0.474 0.632
H 0.015 0.019 0.231
H 0.841 0.031 0.233
H 0.497 0.847 0.097
H 0.213 0.671 0.996
H 0.905 0.270 0.082
H 0.064 0.822 0.695
H 0.517 0.052 0.571
H 0.841 0.211 0.766
H 0.904 0.194 0.047
H 0.350 0.621 0.851
H 0.968 0.382 0.339
H 0.555 0.824 0.694
H 0.307 0.397 0.154
H 0.226 0.643 0.516
H 0.991 0.052 0.571
H 0.577 0.697 0.265
H 0.924 0.493 0.917
H 0.727 0.805 0.384
H 0.662 0.834 0.105
H 0.958 0.245 0.456
H 0.467 0.245 0.456
H 0.430 0.382 0.338
H 0.495 0.234 0.934
Energy 1.56 meV per atom.

O6: a 4.392, b 5.644, c 16.643, α 86.6, β 82.9, γ 67.2
Ti 0.637 0.313 0.546
Sc 0.906 0.716 0.611
Si 0.222 0.542 0.918
Si 0.677 0.050 0.745
Ti 0.104 0.491 0.430
Ti 0.171 0.136 0.662
Sc 0.369 0.911 0.482
Si 0.599 0.576 0.347
H 0.182 0.491 0.187
H 0.694 0.934 0.827
H 0.302 0.409 0.636
H 0.214 0.781 0.386
H 0.301 0.248 0.754
H 0.754 0.604 0.517
H 0.793 0.409 0.636
H 0.013 0.023 0.230
H 0.835 0.038 0.236
H 0.485 0.871 0.091
H 0.163 0.749 0.976
H 0.899 0.291 0.084
H 0.061 0.845 0.706
H 0.521 0.022 0.575
H 0.846 0.248 0.755
H 0.877 0.234 0.048
H 0.358 0.609 0.838
H 0.974 0.378 0.338
H 0.533 0.846 0.707
H 0.302 0.420 0.152
H 0.258 0.604 0.517
H 0.017 0.023 0.575
H 0.579 0.694 0.265
H 0.907 0.513 0.910
H 0.743 0.780 0.386
H 0.646 0.853 0.105
H 0.973 0.217 0.457
H 0.482 0.217 0.456
H 0.430 0.378 0.338
H 0.463 0.296 0.947
Energy 2.71 meV per atom.

O7: a 4.475, b 5.486, c 16.850, α 87.7, β 82.9, γ 66.1
Ti 0.634 0.322 0.539
Sc 0.899 0.734 0.603
Si 0.239 0.513 0.926
Si 0.690 0.019 0.747
Ti 0.099 0.502 0.427
Sc 0.170 0.139 0.662
Ti 0.364 0.918 0.480
Si 0.582 0.607 0.348
H 0.181 0.486 0.191
H 0.720 0.881 0.824
H 0.305 0.430 0.628
H 0.197 0.818 0.391
H 0.322 0.227 0.761
H 0.742 0.622 0.510
H 0.775 0.429 0.628
H 0.006 0.031 0.231
H 0.830 0.050 0.238
H 0.491 0.870 0.093
H 0.188 0.700 0.992
H 0.907 0.286 0.086
H 0.064 0.815 0.703
H 0.516 0.030 0.565
H 0.839 0.225 0.762
H 0.877 0.221 0.051
H 0.356 0.612 0.851
H 0.956 0.403 0.335
H 0.559 0.815 0.703
H 0.300 0.433 0.154
H 0.255 0.622 0.511
H 0.022 0.030 0.565
H 0.555 0.735 0.269
H 0.926 0.492 0.917
H 0.714 0.818 0.391
H 0.640 0.853 0.112
H 0.989 0.212 0.451
H 0.475 0.212 0.451
H 0.422 0.402 0.335
H 0.487 0.246 0.944
Energy 5.46 meV per atom.

O10: a 4.484, b 5.547, c 16.665, α 86.8, β 82.8, γ 66.3
Sc 0.644 0.302 0.542
Sc 0.908 0.711 0.609
Si 0.234 0.522 0.921
Si 0.685 0.033 0.743
Ti 0.094 0.510 0.428
Ti 0.179 0.119 0.662
Ti 0.371 0.902 0.482
Si 0.574 0.621 0.349
H 0.187 0.492 0.188
H 0.705 0.913 0.825
H 0.294 0.398 0.637
H 0.192 0.829 0.391
H 0.309 0.231 0.755
H 0.749 0.620 0.514
H 0.809 0.398 0.637
H 0.999 0.044 0.236
H 0.825 0.059 0.240
H 0.494 0.862 0.091
H 0.170 0.730 0.981
H 0.904 0.281 0.085
H 0.070 0.819 0.706
H 0.512 0.002 0.572
H 0.854 0.231 0.755
H 0.889 0.215 0.049
H 0.364 0.598 0.842
H 0.949 0.425 0.334
H 0.548 0.820 0.706
H 0.297 0.428 0.151
H 0.248 0.619 0.514
H 0.047 0.002 0.572
H 0.547 0.751 0.268
H 0.926 0.493 0.912
H 0.708 0.829 0.391
H 0.650 0.844 0.107
H 0.007 0.206 0.449
H 0.463 0.206 0.449
H 0.408 0.425 0.334
H 0.477 0.268 0.948
Energy 6.53 meV per atom.

## Every temperature

Canonical Monte Carlo (mchammer), cooling 16 boxes of 12×12×2 cells with 1440 shared sites, for about 98 kept sweeps at each temperature. Energies are from the lowest ordering in DFT, and ± is the standard error over the boxes. Vibrations are left out. The random limit has 1.90 meV per atom (its height over the lowest ordering's fitted energy varies by ± 0.42 between refits), and an entropy of 0.0886 k per atom, from which the rest is integrated. Its error grows on cooling, and can take it below zero
| T (K) | Energy (meV/atom) | Heat capacity (k per shared site) | Entropy (k/atom) | Free energy (meV/atom) |
| --- | --- | --- | --- | --- |
| 40000 | 1.92 ± 0.00 | 0.000 ± 0.000 | 0.0886 | −303.33 |
| 16000 | 1.87 ± 0.00 | 0.000 ± 0.000 | 0.0885 | −120.20 |
| 9000 | 1.80 ± 0.00 | 0.001 ± 0.000 | 0.0885 | −66.81 |
| 6000 | 1.73 ± 0.00 | 0.003 ± 0.000 | 0.0883 | −43.95 |
| 4000 | 1.62 ± 0.00 | 0.007 ± 0.000 | 0.0881 | −28.74 |
| 3000 | 1.51 ± 0.00 | 0.011 ± 0.001 | 0.0877 | −21.16 |
| 2400 | 1.40 ± 0.00 | 0.021 ± 0.001 | 0.0872 | −16.64 |
| 2000 | 1.29 ± 0.00 | 0.027 ± 0.001 | 0.0866 | −13.64 |
| 1700 | 1.17 ± 0.00 | 0.040 ± 0.002 | 0.0859 | −11.41 |
| 1450 | 1.04 ± 0.00 | 0.058 ± 0.001 | 0.0849 | −9.57 |
| 1200 | 0.85 ± 0.00 | 0.078 ± 0.003 | 0.0833 | −7.76 |
| 1050 | 0.70 ± 0.00 | 0.105 ± 0.006 | 0.0816 | −6.69 |
| 900 | 0.50 ± 0.00 | 0.130 ± 0.008 | 0.0793 | −5.65 |
| 780 | 0.28 ± 0.00 | 0.159 ± 0.008 | 0.0762 | −4.84 |
| 680 | 0.07 ± 0.00 | 0.213 ± 0.017 | 0.0729 | −4.20 |
| 600 | −0.13 ± 0.00 | 0.211 ± 0.009 | 0.0692 | −3.71 |
| 520 | −0.36 ± 0.00 | 0.251 ± 0.014 | 0.0644 | −3.25 |
| 450 | −0.57 ± 0.00 | 0.251 ± 0.012 | 0.0594 | −2.87 |
| 390 | −0.74 ± 0.00 | 0.246 ± 0.014 | 0.0547 | −2.58 |
| 340 | −0.87 ± 0.00 | 0.200 ± 0.008 | 0.0506 | −2.35 |
| 300 | −0.97 ± 0.00 | 0.183 ± 0.009 | 0.0471 | −2.18 |
| 260 | −1.04 ± 0.00 | 0.165 ± 0.005 | 0.0438 | −2.03 |
| 225 | −1.12 ± 0.00 | 0.160 ± 0.006 | 0.0404 | −1.90 |
| 195 | −1.18 ± 0.00 | 0.193 ± 0.008 | 0.0371 | −1.80 |
| 184 | −1.20 ± 0.00 | 0.192 ± 0.006 | 0.0355 | −1.76 |
| 177 | −1.21 ± 0.00 | 0.182 ± 0.006 | 0.0346 | −1.74 |
| 170 | −1.23 ± 0.00 | 0.217 ± 0.009 | 0.0334 | −1.72 |
| 163 | −1.25 ± 0.00 | 0.210 ± 0.006 | 0.0322 | −1.70 |
| 155 | −1.27 ± 0.00 | 0.226 ± 0.011 | 0.0308 | −1.68 |
| 148 | −1.29 ± 0.00 | 0.235 ± 0.010 | 0.0292 | −1.66 |
| 145 | −1.30 ± 0.00 | 0.221 ± 0.008 | 0.0285 | −1.65 |
| 141 | −1.31 ± 0.00 | 0.255 ± 0.010 | 0.0275 | −1.64 |
| 134 | −1.34 ± 0.00 | 0.288 ± 0.023 | 0.0253 | −1.63 |
| 125 | −1.37 ± 0.00 | 0.287 ± 0.030 | 0.0222 | −1.61 |
| 120 | −1.39 ± 0.00 | 0.308 ± 0.030 | 0.0200 | −1.60 |
| 113 | −1.43 ± 0.00 | 0.236 ± 0.029 | 0.0163 | −1.59 |
| 105 | −1.46 ± 0.00 | 0.210 ± 0.024 | 0.0132 | −1.58 |
| 90 | −1.49 ± 0.00 | 0.100 ± 0.010 | 0.0095 | −1.57 |
| 75 | −1.51 ± 0.00 | 0.049 ± 0.007 | 0.0068 | −1.55 |
| 62 | −1.52 ± 0.00 | 0.042 ± 0.009 | 0.0051 | −1.55 |
| 50 | −1.53 ± 0.00 | 0.018 ± 0.003 | 0.0040 | −1.54 |
| 40 | −1.53 ± 0.00 | 0.008 ± 0.002 | 0.0032 | −1.54 |

Order of Sc/Ti in those boxes. α is the Warren–Cowley parameter of a shell, with its number of neighbours: negative where unlike neighbours are commoner than by chance. The strongest wave's share of the occupations' variance, and the correlation beyond a quarter of the box along each axis (a root mean square), are near 0 without long-range order. Both leave out the order that comes from each element's preference for kinds of site, which the next table has, so they are also 0 in a crystal that is fully ordered in that way
| T (K) | α at 3.16 Å (8) | α at 4.37 Å (0.4) | α at 4.49 Å (3.2) | α at 5.47 Å (11.2) | α at 6.32 Å (4.4) | Strongest wave | Far along a | Far along b | Far along c |
| --- | --- | --- | --- | --- | --- | --- | --- | --- | --- |
| 40000 | 0.001 | −0.010 | −0.002 | −0.001 | −0.001 | 0.018 | 0.03 | 0.03 | 0.03 |
| 16000 | 0.001 | −0.012 | 0.000 | −0.002 | −0.001 | 0.018 | 0.03 | 0.03 | 0.03 |
| 9000 | 0.001 | −0.011 | 0.001 | −0.002 | −0.002 | 0.018 | 0.03 | 0.03 | 0.03 |
| 6000 | 0.003 | −0.021 | 0.001 | −0.002 | −0.001 | 0.018 | 0.03 | 0.03 | 0.03 |
| 4000 | 0.004 | −0.030 | 0.002 | −0.002 | −0.003 | 0.018 | 0.03 | 0.03 | 0.03 |
| 3000 | 0.004 | −0.028 | 0.005 | −0.003 | −0.002 | 0.018 | 0.03 | 0.03 | 0.03 |
| 2400 | 0.004 | −0.025 | 0.011 | −0.005 | −0.003 | 0.018 | 0.03 | 0.03 | 0.03 |
| 2000 | 0.002 | −0.036 | 0.016 | −0.005 | 0.000 | 0.018 | 0.03 | 0.03 | 0.03 |
| 1700 | 0.002 | −0.039 | 0.022 | −0.004 | 0.004 | 0.018 | 0.03 | 0.03 | 0.03 |
| 1450 | −0.001 | −0.039 | 0.035 | −0.008 | 0.011 | 0.018 | 0.03 | 0.03 | 0.03 |
| 1200 | −0.005 | −0.027 | 0.051 | −0.010 | 0.023 | 0.017 | 0.03 | 0.03 | 0.03 |
| 1050 | −0.010 | −0.019 | 0.068 | −0.011 | 0.038 | 0.017 | 0.03 | 0.03 | 0.03 |
| 900 | −0.017 | −0.016 | 0.097 | −0.015 | 0.058 | 0.017 | 0.03 | 0.03 | 0.03 |
| 780 | −0.029 | 0.005 | 0.130 | −0.018 | 0.086 | 0.017 | 0.03 | 0.03 | 0.03 |
| 680 | −0.039 | 0.030 | 0.170 | −0.022 | 0.117 | 0.017 | 0.03 | 0.03 | 0.03 |
| 600 | −0.053 | 0.048 | 0.211 | −0.026 | 0.152 | 0.016 | 0.02 | 0.02 | 0.03 |
| 520 | −0.067 | 0.078 | 0.265 | −0.030 | 0.196 | 0.016 | 0.02 | 0.02 | 0.03 |
| 450 | −0.081 | 0.119 | 0.318 | −0.033 | 0.239 | 0.016 | 0.02 | 0.02 | 0.02 |
| 390 | −0.089 | 0.159 | 0.367 | −0.035 | 0.278 | 0.016 | 0.02 | 0.02 | 0.02 |
| 340 | −0.093 | 0.208 | 0.405 | −0.034 | 0.307 | 0.017 | 0.02 | 0.02 | 0.03 |
| 300 | −0.093 | 0.248 | 0.437 | −0.032 | 0.332 | 0.017 | 0.02 | 0.02 | 0.02 |
| 260 | −0.089 | 0.290 | 0.466 | −0.026 | 0.355 | 0.019 | 0.02 | 0.02 | 0.03 |
| 225 | −0.082 | 0.343 | 0.496 | −0.018 | 0.379 | 0.021 | 0.03 | 0.03 | 0.03 |
| 195 | −0.073 | 0.404 | 0.530 | −0.005 | 0.409 | 0.027 | 0.03 | 0.03 | 0.03 |
| 184 | −0.069 | 0.429 | 0.548 | 0.002 | 0.427 | 0.029 | 0.03 | 0.03 | 0.03 |
| 177 | −0.066 | 0.446 | 0.558 | 0.006 | 0.437 | 0.031 | 0.03 | 0.03 | 0.03 |
| 170 | −0.062 | 0.470 | 0.572 | 0.012 | 0.451 | 0.034 | 0.04 | 0.03 | 0.04 |
| 163 | −0.059 | 0.488 | 0.587 | 0.018 | 0.467 | 0.038 | 0.04 | 0.04 | 0.04 |
| 155 | −0.055 | 0.513 | 0.602 | 0.025 | 0.482 | 0.042 | 0.04 | 0.04 | 0.04 |
| 148 | −0.051 | 0.537 | 0.622 | 0.034 | 0.506 | 0.047 | 0.04 | 0.04 | 0.05 |
| 145 | −0.048 | 0.550 | 0.632 | 0.038 | 0.518 | 0.053 | 0.05 | 0.05 | 0.05 |
| 141 | −0.045 | 0.568 | 0.647 | 0.044 | 0.535 | 0.057 | 0.05 | 0.05 | 0.06 |
| 134 | −0.038 | 0.602 | 0.677 | 0.058 | 0.572 | 0.071 | 0.06 | 0.07 | 0.07 |
| 125 | −0.030 | 0.649 | 0.719 | 0.077 | 0.625 | 0.108 | 0.08 | 0.11 | 0.10 |
| 120 | −0.023 | 0.680 | 0.751 | 0.091 | 0.667 | 0.136 | 0.11 | 0.13 | 0.12 |
| 113 | −0.012 | 0.737 | 0.805 | 0.114 | 0.738 | 0.197 | 0.16 | 0.19 | 0.19 |
| 105 | −0.005 | 0.782 | 0.842 | 0.131 | 0.786 | 0.233 | 0.18 | 0.22 | 0.23 |
| 90 | 0.003 | 0.835 | 0.878 | 0.149 | 0.830 | 0.266 | 0.21 | 0.24 | 0.26 |
| 75 | 0.008 | 0.876 | 0.900 | 0.160 | 0.856 | 0.273 | 0.21 | 0.25 | 0.27 |
| 62 | 0.011 | 0.895 | 0.911 | 0.165 | 0.868 | 0.277 | 0.21 | 0.25 | 0.28 |
| 50 | 0.012 | 0.900 | 0.917 | 0.168 | 0.874 | 0.278 | 0.21 | 0.25 | 0.28 |
| 40 | 0.013 | 0.906 | 0.921 | 0.170 | 0.878 | 0.278 | 0.21 | 0.25 | 0.28 |

The three sizes side by side, as 6×4×2 / 12×6×2 / 12×12×2 cells, with about 1386 / 294 / 98 kept sweeps at each temperature. A larger box whose energy stays above a smaller one's may have fallen out of equilibrium, and its entropy is then too high
| T (K) | Energy (meV/atom) | Heat capacity (k per shared site) | Strongest wave of Sc/Ti |
| --- | --- | --- | --- |
| 40000 | 1.92 / 1.92 / 1.92 | 0.00 / 0.00 / 0.00 | 0.08 / 0.03 / 0.02 |
| 16000 | 1.87 / 1.87 / 1.87 | 0.00 / 0.00 / 0.00 | 0.08 / 0.03 / 0.02 |
| 9000 | 1.80 / 1.81 / 1.80 | 0.00 / 0.00 / 0.00 | 0.08 / 0.03 / 0.02 |
| 6000 | 1.72 / 1.72 / 1.73 | 0.00 / 0.00 / 0.00 | 0.08 / 0.03 / 0.02 |
| 4000 | 1.62 / 1.63 / 1.62 | 0.01 / 0.01 / 0.01 | 0.08 / 0.03 / 0.02 |
| 3000 | 1.51 / 1.51 / 1.51 | 0.01 / 0.01 / 0.01 | 0.08 / 0.03 / 0.02 |
| 2400 | 1.40 / 1.40 / 1.40 | 0.02 / 0.02 / 0.02 | 0.08 / 0.03 / 0.02 |
| 2000 | 1.28 / 1.29 / 1.29 | 0.03 / 0.03 / 0.03 | 0.08 / 0.03 / 0.02 |
| 1700 | 1.17 / 1.17 / 1.17 | 0.04 / 0.04 / 0.04 | 0.08 / 0.03 / 0.02 |
| 1450 | 1.04 / 1.04 / 1.04 | 0.06 / 0.06 / 0.06 | 0.08 / 0.03 / 0.02 |
| 1200 | 0.85 / 0.85 / 0.85 | 0.08 / 0.08 / 0.08 | 0.08 / 0.03 / 0.02 |
| 1050 | 0.69 / 0.70 / 0.70 | 0.10 / 0.10 / 0.10 | 0.08 / 0.03 / 0.02 |
| 900 | 0.49 / 0.50 / 0.50 | 0.14 / 0.13 / 0.13 | 0.08 / 0.03 / 0.02 |
| 780 | 0.28 / 0.30 / 0.28 | 0.17 / 0.18 / 0.16 | 0.08 / 0.03 / 0.02 |
| 680 | 0.07 / 0.07 / 0.07 | 0.21 / 0.21 / 0.21 | 0.07 / 0.03 / 0.02 |
| 600 | −0.13 / −0.13 / −0.13 | 0.24 / 0.24 / 0.21 | 0.07 / 0.03 / 0.02 |
| 520 | −0.36 / −0.36 / −0.36 | 0.26 / 0.24 / 0.25 | 0.07 / 0.03 / 0.02 |
| 450 | −0.56 / −0.57 / −0.57 | 0.25 / 0.27 / 0.25 | 0.07 / 0.03 / 0.02 |
| 390 | −0.73 / −0.74 / −0.74 | 0.25 / 0.23 / 0.25 | 0.07 / 0.03 / 0.02 |
| 340 | −0.86 / −0.87 / −0.87 | 0.22 / 0.21 / 0.20 | 0.07 / 0.03 / 0.02 |
| 300 | −0.95 / −0.96 / −0.97 | 0.20 / 0.20 / 0.18 | 0.07 / 0.03 / 0.02 |
| 260 | −1.04 / −1.04 / −1.04 | 0.17 / 0.17 / 0.16 | 0.07 / 0.03 / 0.02 |
| 225 | −1.10 / −1.11 / −1.12 | 0.17 / 0.17 / 0.16 | 0.08 / 0.04 / 0.02 |
| 195 | −1.17 / −1.17 / −1.18 | 0.19 / 0.18 / 0.19 | 0.09 / 0.04 / 0.03 |
| 184 | −1.19 / −1.20 / −1.20 | 0.19 / 0.20 / 0.19 | 0.10 / 0.05 / 0.03 |
| 177 | −1.21 / −1.21 / −1.21 | 0.20 / 0.20 / 0.18 | 0.10 / 0.05 / 0.03 |
| 170 | −1.22 / −1.23 / −1.23 | 0.22 / 0.20 / 0.22 | 0.11 / 0.06 / 0.03 |
| 163 | −1.24 / −1.24 / −1.25 | 0.23 / 0.22 / 0.21 | 0.12 / 0.06 / 0.04 |
| 155 | −1.26 / −1.26 / −1.27 | 0.27 / 0.23 / 0.23 | 0.13 / 0.07 / 0.04 |
| 148 | −1.29 / −1.29 / −1.29 | 0.30 / 0.26 / 0.23 | 0.15 / 0.08 / 0.05 |
| 145 | −1.29 / −1.30 / −1.30 | 0.29 / 0.27 / 0.22 | 0.15 / 0.08 / 0.05 |
| 141 | −1.31 / −1.31 / −1.31 | 0.31 / 0.31 / 0.26 | 0.16 / 0.09 / 0.06 |
| 134 | −1.34 / −1.34 / −1.34 | 0.31 / 0.36 / 0.29 | 0.18 / 0.11 / 0.07 |
| 125 | −1.36 / −1.38 / −1.37 | 0.31 / 0.41 / 0.29 | 0.20 / 0.15 / 0.11 |
| 120 | −1.38 / −1.41 / −1.39 | 0.27 / 0.35 / 0.31 | 0.22 / 0.19 / 0.14 |
| 113 | −1.40 / −1.43 / −1.43 | 0.25 / 0.27 / 0.24 | 0.24 / 0.22 / 0.20 |
| 105 | −1.43 / −1.46 / −1.46 | 0.18 / 0.20 / 0.21 | 0.25 / 0.24 / 0.23 |
| 90 | −1.45 / −1.50 / −1.49 | 0.13 / 0.12 / 0.10 | 0.27 / 0.27 / 0.27 |
| 75 | −1.47 / −1.51 / −1.51 | 0.08 / 0.07 / 0.05 | 0.27 / 0.27 / 0.27 |
| 62 | −1.48 / −1.52 / −1.52 | 0.07 / 0.04 / 0.04 | 0.28 / 0.28 / 0.28 |
| 50 | −1.49 / −1.53 / −1.53 | 0.03 / 0.02 / 0.02 | 0.28 / 0.28 / 0.28 |
| 40 | −1.49 / −1.53 / −1.53 | 0.02 / 0.01 / 0.01 | 0.28 / 0.28 / 0.28 |
